# Searches of neighbouring compositions: Ga2Sb5F21

DFT here is VASP in r²SCAN+rVV10. “The potential” is a learned interatomic potential.

GaSbF8, as DFT relaxed it:
P-1; a 5.004, b 5.079, c 10.754, α 77.2, β 89.9, γ 89.1
Ga 1b 0.000 0.000 0.500
Ga 1h 0.500 0.500 0.500
Sb 2i 0.747 0.083 0.819
F 2i 0.582 0.262 0.931
F 2i 0.313 0.788 0.545
F 2i 0.815 0.700 0.475
F 2i 0.045 0.305 0.791
F 2i 0.593 0.370 0.675
F 2i 0.895 0.925 0.675
F 2i 0.552 0.114 0.206
F 2i 0.082 0.199 0.069
Ga has 6 F at 1.87–1.91 Å; Sb has 6 F at 1.86–2.03 Å.

The relaxation of GaSbF8 on the coarser k-mesh, printed by the script:
step   energy/eV  volume/Å³  force/(eV/Å)  pressure/GPa  cycles
   1  -169.81405    271.829        0.6513         3.009      21
   2  -169.82743    266.426        0.6642         3.342      12
   3  -169.91552    267.988        0.0768         0.023      11
   4   -169.9157    266.137         0.037         0.074      13
   5  -169.91713    265.983        0.0218         0.091      13
   6   -169.9175    266.711        0.0231         0.043      14
   7  -169.91804    266.528        0.0045         0.068      13

VASP's OSZICAR for GaSbF8, on the final 5×5×2 k-mesh:
       N       E                     dE             d eps       ncg     rms          rms(c)
DAV:   1    -0.170019338449E+03   -0.17002E+03   -0.34265E+00 10488   0.403E+01    0.300E+00
DAV:   2    -0.169917765401E+03    0.10157E+00   -0.57806E-01 11208   0.196E+01    0.125E+00
DAV:   3    -0.169919610624E+03   -0.18452E-02   -0.11622E-01 11424   0.560E+00    0.132E+00
DAV:   4    -0.169921453098E+03   -0.18425E-02   -0.19379E-02  9944   0.786E-01    0.151E+00
DAV:   5    -0.169922025921E+03   -0.57282E-03   -0.53351E-03 11056   0.163E+00    0.225E+00
DAV:   6    -0.169919452995E+03    0.25729E-02   -0.14781E-02 11000   0.385E+00    0.127E+00
DAV:   7    -0.169919258015E+03    0.19498E-03   -0.63012E-03 10600   0.817E-01    0.111E+00
DAV:   8    -0.169919456083E+03   -0.19807E-03   -0.15535E-03 10480   0.290E-01    0.925E-01
DAV:   9    -0.169919555073E+03   -0.98990E-04   -0.52743E-04  9728   0.160E-01    0.954E-01
DAV:  10    -0.169919946541E+03   -0.39147E-03   -0.12648E-03  9920   0.953E-01    0.269E-01
DAV:  11    -0.169920180205E+03   -0.23366E-03   -0.60392E-04  9248   0.483E-01    0.234E-01
DAV:  12    -0.169920030247E+03    0.14996E-03   -0.19320E-04  7024   0.212E-01    0.148E-01
DAV:  13    -0.169919962426E+03    0.67821E-04   -0.15112E-04  8768   0.132E-01    0.140E-01
DAV:  14    -0.169919936729E+03    0.25697E-04   -0.24822E-05  6320   0.647E-02    0.119E-01
DAV:  15    -0.169919928806E+03    0.79230E-05   -0.66046E-06  5144   0.427E-02    0.115E-01
DAV:  16    -0.169919802315E+03    0.12649E-03   -0.46065E-05  6952   0.173E-01    0.261E-02
DAV:  17    -0.169919785025E+03    0.17290E-04   -0.23125E-05  6516   0.760E-02    0.307E-02
DAV:  18    -0.169919789081E+03   -0.40561E-05   -0.55838E-06  5304   0.365E-02
   1 F= -.16991979E+03 E0= -.16991979E+03  d E =-.927488E-12

Ga3SbF12, as DFT relaxed it:
P1; a 4.799, b 5.224, c 17.014, α 85.0, β 82.5, γ 90.0
Ga 0.902 0.639 0.009
Ga 0.402 0.139 0.009
Ga 0.305 0.010 0.218
Ga 0.497 0.269 0.800
Ga 0.997 0.768 0.798
Ga 0.804 0.508 0.220
Sb 0.404 0.094 0.599
Sb 0.370 0.654 0.418
F 0.233 0.839 0.981
F 0.165 0.068 0.829
F 0.109 0.306 0.249
F 0.692 0.971 0.769
F 0.742 0.776 0.424
F 0.300 0.565 0.829
F 0.979 0.805 0.249
F 0.637 0.208 0.190
F 0.412 0.325 0.693
F 0.024 0.211 0.602
F 0.488 0.438 0.532
F 0.388 0.948 0.325
F 0.261 0.951 0.486
F 0.570 0.438 0.038
F 0.990 0.574 0.114
F 0.812 0.704 0.904
F 0.589 0.202 0.904
F 0.213 0.075 0.114
F 0.707 0.938 0.038
F 0.097 0.339 0.980
F 0.501 0.712 0.189
F 0.824 0.471 0.769
F 0.183 0.824 0.695
F 0.621 0.450 0.323
Ga has 6 F at 1.86–1.91 Å; Sb has 4 or 5 F at 1.92–2.29 Å.

The relaxation of Ga3SbF12 on the coarser k-mesh, printed by the script:
step   energy/eV  volume/Å³  force/(eV/Å)  pressure/GPa  cycles
   1  -273.33736    425.896        0.7022         2.315      22
   2  -273.35334    417.427        0.7155         2.897      12
   3  -273.45655    420.297        0.0766        -0.231      14
   4  -273.46029    422.558        0.0412        -0.176      13
   5  -273.45861    422.425        0.0589         0.068      12
   6  -273.46428    421.209        0.0269        -0.026      13

VASP's OSZICAR for Ga3SbF12, on the final 5×5×2 k-mesh:
       N       E                     dE             d eps       ncg     rms          rms(c)
DAV:   1    -0.273485141231E+03   -0.27349E+03   -0.56138E+00 15780   0.188E+01    0.253E+00
DAV:   2    -0.273449572448E+03    0.35569E-01   -0.75461E-01 16120   0.785E+00    0.160E+00
DAV:   3    -0.273463724156E+03   -0.14152E-01   -0.22065E-01 15120   0.253E+00    0.207E+00
DAV:   4    -0.273468677975E+03   -0.49538E-02   -0.42433E-02 17320   0.150E+00    0.312E+00
DAV:   5    -0.273466663871E+03    0.20141E-02   -0.29886E-02 16220   0.359E+00    0.116E+00
DAV:   6    -0.273467235054E+03   -0.57118E-03   -0.15198E-02 16720   0.696E-01    0.111E+00
DAV:   7    -0.273468160869E+03   -0.92581E-03   -0.55353E-03 16630   0.453E-01    0.149E+00
DAV:   8    -0.273466995332E+03    0.11655E-02   -0.40251E-03 15440   0.623E-01    0.118E+00
DAV:   9    -0.273466768625E+03    0.22671E-03   -0.12328E-03 15530   0.170E-01    0.109E+00
DAV:  10    -0.273466736247E+03    0.32378E-04   -0.41190E-04 14270   0.905E-02    0.114E+00
DAV:  11    -0.273466236742E+03    0.49951E-03   -0.18846E-04 11830   0.118E-01    0.916E-01
DAV:  12    -0.273464562907E+03    0.16738E-02   -0.57065E-04 14210   0.297E-01    0.340E-01
DAV:  13    -0.273464278714E+03    0.28419E-03   -0.36992E-04 15090   0.138E-01    0.269E-01
DAV:  14    -0.273464240854E+03    0.37860E-04   -0.72357E-05 11670   0.527E-02    0.289E-01
DAV:  15    -0.273463862112E+03    0.37874E-03   -0.33373E-05  8630   0.612E-02    0.179E-01
DAV:  16    -0.273463483928E+03    0.37818E-03   -0.67512E-05 11120   0.777E-02    0.790E-02
DAV:  17    -0.273463294501E+03    0.18943E-03   -0.33923E-05  9320   0.513E-02    0.247E-02
DAV:  18    -0.273463237525E+03    0.56976E-04   -0.97265E-06  7910   0.440E-02    0.108E-02
DAV:  19    -0.273463237733E+03   -0.20874E-06   -0.52053E-06  7180   0.393E-02
   1 F= -.27346324E+03 E0= -.27346324E+03  d E =-.520820E-27

Ga2SbF9, as DFT relaxed it:
P1; a 4.787, b 5.228, c 13.315, α 86.8, β 88.4, γ 90.0
Ga 0.772 0.805 0.375
Ga 0.250 0.336 0.636
Ga 0.750 0.838 0.640
Ga 0.272 0.306 0.371
Sb 0.966 0.070 0.120
Sb 0.080 0.596 0.889
F 0.701 0.479 0.900
F 0.463 0.617 0.335
F 0.594 0.115 0.333
F 0.912 0.755 0.038
F 0.920 0.797 0.240
F 0.145 0.296 0.240
F 0.087 0.994 0.411
F 0.935 0.150 0.600
F 0.068 0.647 0.599
F 0.953 0.495 0.411
F 0.404 0.321 0.504
F 0.618 0.823 0.507
F 0.556 0.528 0.676
F 0.151 0.263 0.972
F 0.347 0.956 0.118
F 0.429 0.027 0.677
F 0.103 0.350 0.771
F 0.878 0.847 0.770
Ga has 6 F at 1.86–1.91 Å; Sb has 4 F at 1.92–2.24 Å.

The relaxation of Ga2SbF9 on the coarser k-mesh, printed by the script:
step   energy/eV  volume/Å³  force/(eV/Å)  pressure/GPa  cycles
   1  -211.20621    334.777        0.7077         2.205      23
   2  -211.20987    328.121        0.7158         2.799      11
   3  -211.28965    332.064         0.076        -0.181      14
   4  -211.29361    332.529        0.0323        -0.079      12

VASP's OSZICAR for Ga2SbF9, on the final 5×5×2 k-mesh:
       N       E                     dE             d eps       ncg     rms          rms(c)
DAV:   1    -0.211309540288E+03   -0.21131E+03   -0.43708E+00 12230   0.193E+01    0.219E+00
DAV:   2    -0.211288374379E+03    0.21166E-01   -0.53943E-01 12780   0.700E+00    0.152E+00
DAV:   3    -0.211294248199E+03   -0.58738E-02   -0.11740E-01 12170   0.218E+00    0.149E+00
DAV:   4    -0.211296756527E+03   -0.25083E-02   -0.30075E-02 13260   0.939E-01    0.170E+00
DAV:   5    -0.211297413304E+03   -0.65678E-03   -0.83634E-03 11840   0.983E-01    0.255E+00
DAV:   6    -0.211285218787E+03    0.12195E-01   -0.38602E-02 13250   0.206E+00    0.208E+00
DAV:   7    -0.211290567058E+03   -0.53483E-02   -0.80908E-03 10470   0.119E+00    0.532E-01
DAV:   8    -0.211292441571E+03   -0.18745E-02   -0.34762E-03 13380   0.486E-01    0.599E-02
DAV:   9    -0.211291234025E+03    0.12075E-02   -0.99198E-04 12400   0.346E-01    0.409E-01
DAV:  10    -0.211291716228E+03   -0.48220E-03   -0.24627E-04 11390   0.221E-01    0.266E-01
DAV:  11    -0.211292388552E+03   -0.67232E-03   -0.25564E-04 11350   0.245E-01    0.677E-02
DAV:  12    -0.211292535910E+03   -0.14736E-03   -0.87979E-05  9330   0.629E-02    0.216E-02
DAV:  13    -0.211292626541E+03   -0.90631E-04   -0.15186E-05  6270   0.672E-02    0.106E-02
DAV:  14    -0.211292639649E+03   -0.13107E-04   -0.77991E-06  6160   0.504E-02    0.840E-03
DAV:  15    -0.211292644793E+03   -0.51441E-05   -0.32438E-06  5740   0.428E-02
   1 F= -.21129264E+03 E0= -.21129264E+03  d E =-.147717E-14

SbF5, as DFT relaxed it:
I4/m; a 6.252, b 6.252, c 4.055, α 90.0, β 90.0, γ 90.0
Sb 2a 0.000 0.000 0.000
F 8h 0.091 0.283 0.000
F 2b 0.000 0.000 0.500
Sb has 6 F at 1.86–2.03 Å.

The relaxation of SbF5 on the coarser k-mesh, printed by the script:
step  energy/eV  volume/Å³  force/(eV/Å)  pressure/GPa  cycles
   1  -53.82195     88.633        0.1009        -1.509      12
   2   -53.8356      86.87        0.0824        -1.272      10
   3  -53.86669     81.598        0.0035        -0.416      12
   4  -53.86737     77.493        0.0653         0.733      11
   5  -53.87057     79.522        0.0063        -0.043      13
   6  -53.87056     79.251        0.0097        -0.021      11

VASP's OSZICAR for SbF5, on the final 7×5×5 k-mesh:
       N       E                     dE             d eps       ncg     rms          rms(c)
DAV:   1    -0.538802781594E+02   -0.53880E+02   -0.11073E+00  9232   0.342E+01    0.154E+00
DAV:   2    -0.538713658408E+02    0.89123E-02   -0.97993E-02 11880   0.932E+00    0.925E-01
DAV:   3    -0.538705530728E+02    0.81277E-03   -0.16508E-02 12832   0.429E+00    0.577E-01
DAV:   4    -0.538708927997E+02   -0.33973E-03   -0.23633E-03 12840   0.744E-01    0.293E-01
DAV:   5    -0.538708999998E+02   -0.72001E-05   -0.11089E-04 12440   0.212E-01    0.626E-02
DAV:   6    -0.538708940431E+02    0.59567E-05   -0.21272E-05 12376   0.236E-01    0.969E-03
DAV:   7    -0.538708901412E+02    0.39019E-05   -0.34091E-06  6752   0.757E-02    0.270E-03
DAV:   8    -0.538708892725E+02    0.86873E-06   -0.62960E-07  5448   0.237E-02
   1 F= -.53870889E+02 E0= -.53870889E+02  d E =-.100504E-34

Sb2F7, as DFT relaxed it:
P21/m; a 4.661, b 10.739, c 10.694, α 90.0, β 95.3, γ 90.0
Sb 2e 0.149 0.250 0.079
Sb 4f 0.806 0.939 0.227
Sb 2e 0.580 0.250 0.478
F 4f 0.637 0.875 0.448
F 2e 0.868 0.250 0.934
F 4f 0.742 0.920 0.041
F 2e 0.646 0.750 0.213
F 2e 0.157 0.750 0.376
F 4f 0.409 0.509 0.218
F 2e 0.691 0.750 0.666
F 4f 0.203 0.876 0.594
F 4f 0.134 0.871 0.850
Sb has 4 to 6 F at 1.89–2.31 Å.

The relaxation of Sb2F7 on the coarser k-mesh, printed by the script:
step   energy/eV  volume/Å³  force/(eV/Å)  pressure/GPa  cycles
   1  -371.30791    570.516        0.1312        -1.357      11
   2  -371.39651    559.175        0.1202        -1.117      15
   3   -371.4836    542.655        0.0927        -0.563      13
   4  -371.50151    531.044        0.0381         0.112      12
   5  -371.50263    531.989        0.0441        -0.081      13
   6  -371.50282    533.074        0.0165        -0.034      13

VASP's OSZICAR for Sb2F7, on the final 5×2×2 k-mesh:
       N       E                     dE             d eps       ncg     rms          rms(c)
DAV:   1    -0.371645498256E+03   -0.37165E+03   -0.64780E+00  8685   0.326E+01    0.326E+00
DAV:   2    -0.371528278915E+03    0.11722E+00   -0.10696E+00 10080   0.136E+01    0.133E+00
DAV:   3    -0.371537003018E+03   -0.87241E-02   -0.22798E-01 10080   0.462E+00    0.126E+00
DAV:   4    -0.371539414529E+03   -0.24115E-02   -0.17915E-02 10005   0.101E+00    0.150E+00
DAV:   5    -0.371539194471E+03    0.22006E-03   -0.19767E-02  9315   0.274E+00    0.167E+00
DAV:   6    -0.371537439514E+03    0.17550E-02   -0.74682E-03 10050   0.155E+00    0.170E+00
DAV:   7    -0.371537036257E+03    0.40326E-03   -0.12651E-03  9780   0.236E-01    0.204E+00
DAV:   8    -0.371536154113E+03    0.88214E-03   -0.20220E-04  8865   0.146E-01    0.245E+00
DAV:   9    -0.371535354978E+03    0.79914E-03   -0.34326E-04  9570   0.169E-01    0.297E+00
DAV:  10    -0.371536174673E+03   -0.81970E-03   -0.18379E-04  8775   0.166E-01    0.248E+00
DAV:  11    -0.371536832123E+03   -0.65745E-03   -0.53408E-04  9705   0.221E-01    0.176E+00
DAV:  12    -0.371537515268E+03   -0.68315E-03   -0.63457E-04  9840   0.242E-01    0.903E-01
DAV:  13    -0.371537741696E+03   -0.22643E-03   -0.20160E-04  9060   0.131E-01    0.429E-01
DAV:  14    -0.371537826057E+03   -0.84361E-04   -0.27330E-05  4740   0.728E-02    0.169E-01
DAV:  15    -0.371537868455E+03   -0.42398E-04   -0.21388E-05  4005   0.689E-02    0.265E-02
DAV:  16    -0.371537869235E+03   -0.78035E-06   -0.25544E-05  4215   0.599E-02
   1 F= -.37153787E+03 E0= -.37153787E+03  d E =-.102822E-20

Sb, as DFT relaxed it:
R-3m; a 4.335, b 4.335, c 11.390, α 90.0, β 90.0, γ 120.0
Sb 6c 0.000 0.000 0.733
Sb has 6 neighbours at 2.92–3.39 Å.

The relaxation of Sb on the coarser k-mesh, printed by the script:
step  energy/eV  volume/Å³  force/(eV/Å)  pressure/GPa  cycles
   1  -50.66939     62.534        0.0148        -0.148      10
   2  -50.66781      61.29        0.0093         0.607       9
   3  -50.66974     62.091        0.0198         0.028      12
   4  -50.65964     62.091         0.086        -0.042      10
   5  -50.65835     60.854        0.0974         0.698       9
   6  -50.66031     61.625        0.0182         0.096      10
   7  -50.66063     61.627        0.0001         0.216       9
   8  -50.66037     61.971        0.0112        -0.228      13
   9  -50.66061     61.793        0.0005        -0.081      10

VASP's OSZICAR for Sb, on the final 9×11×9 k-mesh:
       N       E                     dE             d eps       ncg     rms          rms(c)
DAV:   1    -0.506499846395E+02   -0.50650E+02   -0.65713E-01 42632   0.145E+01    0.457E-01
DAV:   2    -0.506576911197E+02   -0.77065E-02   -0.39731E-02 47916   0.230E+00    0.373E-01
DAV:   3    -0.506608853613E+02   -0.31942E-02   -0.52453E-03 42016   0.774E-01    0.585E-02
DAV:   4    -0.506609696125E+02   -0.84251E-04   -0.60408E-04 47612   0.326E-01    0.390E-02
DAV:   5    -0.506609642419E+02    0.53706E-05   -0.88215E-05 46548   0.212E-01    0.809E-03
DAV:   6    -0.506609698585E+02   -0.56166E-05   -0.45723E-06 26668   0.535E-02    0.606E-03
DAV:   7    -0.506609671175E+02    0.27410E-05   -0.19093E-06 26720   0.253E-02    0.192E-03
DAV:   8    -0.506609680657E+02   -0.94823E-06   -0.31461E-07 20300   0.292E-02    0.783E-04
DAV:   9    -0.506609679885E+02    0.77173E-07   -0.19414E-07 18544   0.116E-02
   1 F= -.50660968E+02 E0= -.50660613E+02  d E =-.710953E-03

The lowest states of the two searches for GaSb5F18, in the potential:
group  atoms  Å³/atom  meV/atom
P1        48    14.83       0.0
P1        48    15.43       0.4
P1        48    14.81       1.1
P1        48    14.80       1.4
P1        24    15.92       2.2
P1        48    16.55       2.8
P1        24    15.06       3.0
P1        24    15.06       3.0
Pm        24    15.10       3.3
P1        24    15.09       3.5
Cm        48    14.94       5.0
P1        24    15.24       5.0

The lowest of them:
P1; a 4.887, b 4.906, c 29.977, α 93.8, β 94.5, γ 94.9
Ga 0.357 0.771 0.338
Ga 0.425 0.794 0.927
Sb 0.726 0.845 0.251
Sb 0.523 0.792 0.485
Sb 0.912 0.247 0.400
Sb 0.130 0.307 0.162
Sb 0.591 0.814 0.074
Sb 0.202 0.329 0.751
Sb 0.979 0.269 0.990
Sb 0.795 0.864 0.840
Sb 0.655 0.831 0.661
Sb 0.067 0.291 0.573
F 0.210 0.008 0.382
F 0.411 0.543 0.198
F 0.211 0.488 0.430
F 0.521 0.582 0.288
F 0.383 0.563 0.108
F 0.126 0.470 0.344
F 0.125 0.056 0.210
F 0.019 0.048 0.043
F 0.277 0.511 0.020
F 0.638 0.730 0.380
F 0.784 0.502 0.055
F 0.558 0.059 0.315
F 0.424 0.098 0.143
F 0.874 0.857 0.124
F 0.951 0.026 0.454
F 0.908 0.527 0.231
F 0.719 0.482 0.466
F 0.044 0.883 0.297
F 0.628 0.080 0.904
F 0.949 0.892 0.710
F 0.706 0.751 0.969
F 0.591 0.602 0.877
F 0.061 0.051 0.622
F 0.114 0.906 0.886
F 0.463 0.578 0.697
F 0.314 0.536 0.519
F 0.803 0.835 0.536
F 0.980 0.548 0.821
F 0.349 0.069 0.553
F 0.484 0.562 0.788
F 0.860 0.531 0.642
F 0.360 0.520 0.607
F 0.194 0.493 0.933
F 0.492 0.115 0.732
F 0.278 0.032 0.971
F 0.189 0.074 0.798
Ga has 6 F at 1.81–2.01 Å; Sb has 3 F at 1.92–2.03 Å.

The lowest states of the two searches for GaSb6F21, in the potential:
group  atoms  Å³/atom  meV/atom
P-1       56    15.13       0.0
P1        28    15.66       1.4
P1        56    15.29       2.8
P1        28    15.33       3.6
P1        56    15.11       3.7
P1        56    15.38       4.8
P-1       56    14.94       4.9
P-1       56    14.94       4.9
P1        56    15.56       5.2
P1        56    15.56       5.2
P1        56    15.46       5.5
P1        56    15.73       5.5

The lowest of them:
P1; a 4.874, b 11.966, c 15.556, α 108.1, β 93.5, γ 98.6
Ga 0.616 0.483 0.714
Ga 0.373 0.509 0.287
Sb 0.389 0.951 0.348
Sb 0.046 0.329 0.833
Sb 0.456 0.743 0.970
Sb 0.532 0.248 0.031
Sb 0.943 0.662 0.168
Sb 0.599 0.041 0.653
Sb 0.053 0.953 0.849
Sb 0.723 0.307 0.332
Sb 0.790 0.747 0.469
Sb 0.199 0.244 0.531
Sb 0.267 0.684 0.668
Sb 0.935 0.038 0.151
F 0.717 0.526 0.084
F 0.513 0.187 0.729
F 0.279 0.401 0.727
F 0.594 0.097 0.952
F 0.524 0.625 0.782
F 0.071 0.859 0.380
F 0.181 0.542 0.191
F 0.871 0.056 0.759
F 0.781 0.326 0.923
F 0.118 0.935 0.241
F 0.807 0.449 0.809
F 0.207 0.665 0.077
F 0.465 0.367 0.219
F 0.393 0.894 0.049
F 0.918 0.133 0.621
F 0.476 0.804 0.272
F 0.271 0.466 0.917
F 0.710 0.591 0.274
F 0.247 0.237 0.930
F 0.741 0.754 0.071
F 0.335 0.969 0.768
F 0.004 0.635 0.558
F 0.725 0.163 0.137
F 0.021 0.415 0.297
F 0.399 0.115 0.542
F 0.321 0.634 0.381
F 0.778 0.834 0.937
F 0.419 0.537 0.615
F 0.140 0.166 0.253
F 0.454 0.251 0.437
F 0.848 0.825 0.747
F 0.570 0.454 0.386
F 0.535 0.740 0.563
F 0.668 0.358 0.619
F 0.590 0.876 0.458
F 0.209 0.158 0.064
F 0.262 0.828 0.863
F 0.985 0.356 0.442
F 0.968 0.576 0.704
F 0.975 0.117 0.431
F 0.014 0.875 0.569
F 0.654 0.023 0.233
Ga has 6 F at 1.81–2.09 Å; Sb has 3 F at 1.89–2.08 Å.

The lowest states of the two searches for Ga3Sb4F21, in the potential:
group  atoms  Å³/atom  meV/atom
P1        56    15.19       0.0
P1        56    14.54       0.4
P1        28    14.25       0.6
P1        28    14.27       0.6
P1        56    15.09       0.7
P1        56    14.15       0.9
P1        56    13.93       2.5
P1        56    14.51       6.2
P1        56    13.90       8.0
P1        56    13.96       8.7
P1        56    14.03      10.2
P1        56    14.62      10.2

The lowest of them:
P1; a 7.021, b 7.094, c 17.476, α 80.5, β 83.3, γ 85.2
Ga 0.328 0.880 0.743
Ga 0.327 0.384 0.745
Ga 0.107 0.933 0.566
Ga 0.831 0.375 0.743
Ga 0.824 0.880 0.746
Ga 0.605 0.472 0.564
Sb 0.592 0.566 0.287
Sb 0.565 0.186 0.120
Sb 0.964 0.423 0.934
Sb 0.105 0.490 0.439
Sb 0.087 0.070 0.289
Sb 0.072 0.680 0.120
Sb 0.464 0.925 0.936
Sb 0.589 0.012 0.440
F 0.751 0.280 0.992
F 0.123 0.207 0.971
F 0.954 0.129 0.529
F 0.126 0.711 0.531
F 0.015 0.734 0.386
F 0.307 0.029 0.488
F 0.076 0.816 0.777
F 0.390 0.641 0.714
F 0.509 0.816 0.389
F 0.895 0.284 0.845
F 0.917 0.887 0.073
F 0.328 0.132 0.189
F 0.236 0.430 0.842
F 0.039 0.891 0.222
F 0.082 0.441 0.709
F 0.772 0.618 0.773
F 0.482 0.999 0.061
F 0.919 0.835 0.646
F 0.312 0.553 0.330
F 0.507 0.802 0.230
F 0.256 0.974 0.641
F 0.249 0.782 0.993
F 0.621 0.706 0.971
F 0.531 0.330 0.499
F 0.830 0.517 0.493
F 0.476 0.201 0.364
F 0.517 0.714 0.550
F 0.577 0.315 0.776
F 0.892 0.135 0.713
F 0.984 0.365 0.368
F 0.392 0.791 0.846
F 0.409 0.381 0.066
F 0.836 0.621 0.190
F 0.734 0.929 0.843
F 0.515 0.434 0.209
F 0.580 0.943 0.709
F 0.273 0.124 0.771
F 0.977 0.507 0.058
F 0.425 0.353 0.642
F 0.811 0.041 0.333
F 0.976 0.270 0.218
F 0.767 0.461 0.641
Ga has 5 or 6 F at 1.77–1.92 Å; Sb has 3 or 4 F at 1.88–2.28 Å.

The lowest of them:
P1; a 4.861, b 5.221, c 21.632, α 86.0, β 85.3, γ 89.7
Ga 0.036 0.736 0.856
Ga 0.596 0.339 0.692
Ga 0.095 0.838 0.691
Ga 0.535 0.239 0.857
Ga 0.365 0.068 0.165
Ga 0.872 0.567 0.162
Sb 0.850 0.151 0.535
Sb 0.830 0.178 0.305
Sb 0.632 0.873 0.008
Sb 0.325 0.650 0.421
F 0.854 0.439 0.837
F 0.000 0.888 0.611
F 0.732 0.941 0.837
F 0.780 0.631 0.713
F 0.221 0.030 0.877
F 0.898 0.135 0.713
F 0.620 0.188 0.940
F 0.979 0.020 0.017
F 0.298 0.543 0.671
F 0.883 0.687 0.938
F 0.338 0.534 0.878
F 0.745 0.380 0.608
F 0.439 0.289 0.775
F 0.415 0.042 0.672
F 0.189 0.787 0.774
F 0.593 0.929 0.399
F 0.769 0.616 0.081
F 0.123 0.773 0.353
F 0.561 0.358 0.185
F 0.610 0.463 0.341
F 0.671 0.858 0.187
F 0.134 0.923 0.470
F 0.208 0.286 0.542
F 0.072 0.276 0.139
F 0.825 0.463 0.477
F 0.096 0.266 0.359
F 0.524 0.110 0.083
F 0.212 0.040 0.245
F 0.188 0.769 0.143
F 0.962 0.490 0.245
Ga has 6 F at 1.83–1.92 Å; Sb has 3 or 5 F at 1.88–2.28 Å.

The lowest states of the two searches for Ga2SbF9, in the potential:
group  atoms  Å³/atom  meV/atom
P1        24    13.95       0.0
P1        24    13.94       0.0
P1        24    13.78       0.9
P21       24    14.03       1.9
P-1       24    14.10       2.5
P1        24    12.88       2.9
C2        24    13.19      12.1
P1        24    12.95      13.5
P21/m     24    14.14      14.4
P1        24    12.81      17.8
P21/m     24    14.35      18.2
P-1       24    14.13      18.9

The lowest of them:
P1; a 4.815, b 5.205, c 13.380, α 87.2, β 88.2, γ 90.0
Ga 0.773 0.807 0.376
Ga 0.249 0.335 0.635
Ga 0.750 0.836 0.640
Ga 0.273 0.308 0.370
Sb 0.970 0.066 0.122
Sb 0.074 0.589 0.887
F 0.698 0.482 0.899
F 0.470 0.615 0.338
F 0.591 0.114 0.337
F 0.921 0.754 0.041
F 0.918 0.804 0.241
F 0.150 0.295 0.242
F 0.084 0.999 0.409
F 0.938 0.145 0.603
F 0.063 0.641 0.601
F 0.959 0.502 0.408
F 0.392 0.321 0.503
F 0.630 0.823 0.507
F 0.551 0.530 0.673
F 0.141 0.262 0.969
F 0.348 0.963 0.119
F 0.433 0.030 0.673
F 0.107 0.350 0.770
F 0.873 0.839 0.768
Ga has 6 F at 1.84–1.91 Å; Sb has 4 F at 1.89–2.25 Å.

The lowest states of the two searches for Ga3SbF12, in the potential:
group  atoms  Å³/atom  meV/atom
P1        32    13.31       0.0
P1        32    13.19       0.4
P1        32    13.36       1.2
P1        32    13.26       1.8
P1        32    13.41       2.0
P1        32    12.50       2.1
P1        32    14.81      26.7
P1        16    12.79      27.3
P3m1      32    14.30      28.6
C2/c      32    12.51      30.0
P1        32    15.10      33.3
P1        32    12.69      33.5

The lowest of them:
P1; a 4.843, b 5.202, c 17.128, α 84.3, β 82.8, γ 90.0
Ga 0.900 0.638 0.009
Ga 0.400 0.138 0.009
Ga 0.308 0.014 0.218
Ga 0.491 0.264 0.801
Ga 0.993 0.764 0.798
Ga 0.805 0.511 0.220
Sb 0.400 0.098 0.601
Sb 0.384 0.662 0.417
F 0.223 0.842 0.984
F 0.168 0.059 0.827
F 0.105 0.304 0.247
F 0.692 0.972 0.772
F 0.753 0.770 0.423
F 0.290 0.555 0.827
F 0.990 0.804 0.246
F 0.631 0.216 0.192
F 0.409 0.317 0.694
F 0.027 0.206 0.600
F 0.486 0.440 0.536
F 0.388 0.948 0.324
F 0.286 0.958 0.482
F 0.577 0.433 0.035
F 0.977 0.574 0.114
F 0.822 0.701 0.904
F 0.574 0.199 0.905
F 0.226 0.078 0.114
F 0.700 0.933 0.035
F 0.100 0.343 0.983
F 0.509 0.721 0.191
F 0.809 0.472 0.772
F 0.171 0.825 0.697
F 0.628 0.459 0.322
Ga has 6 F at 1.84–1.91 Å; Sb has 4 F at 1.89–2.24 Å.

The lowest states of the two searches for SbF3, in the potential:
group  atoms  Å³/atom  meV/atom
Ama2       8    15.95       0.0
Ama2       8    15.95       0.0
P21       16    15.66       2.8
P21       16    15.66       2.8
Aea2      32    15.85       3.9
P21/c     16    15.46       4.0
P21/c     16    15.44       4.0
P21/c     16    15.55       4.1
Pnma      16    15.57       4.2
Pnma      16    15.55       4.2
P21/c     16    15.67       6.1
R3m        4    16.25       7.4

The lowest of them:
Ama2; a 7.179, b 7.331, c 4.850, α 90.0, β 90.0, γ 90.0
Sb 4b 0.750 0.208 0.588
F 4b 0.750 0.956 0.945
F 8c 0.931 0.793 0.358
Sb has 3 F at 1.95 Å.

The lowest states of the two searches for GaSbF8, in the potential:
group   atoms  Å³/atom  meV/atom
P-1        20    13.59       0.0
P-1        20    13.59       0.0
P21        20    13.29       2.5
P21        20    13.29       2.5
P-1        20    15.08       8.4
P-1        20    15.09       8.4
P21212     20    12.04      17.6
P21212     20    12.04      17.6
P2         20    12.43      23.2
P21212     20    12.63      24.8
P-421m     20    12.65      25.0
P1         40    14.27      26.1

The lowest of them:
P-1; a 5.031, b 5.117, c 10.846, α 76.8, β 89.7, γ 88.6
Ga 1b 0.000 0.000 0.500
Ga 1h 0.500 0.500 0.500
Sb 2i 0.747 0.086 0.815
F 2i 0.580 0.258 0.926
F 2i 0.301 0.777 0.544
F 2i 0.803 0.707 0.482
F 2i 0.033 0.311 0.785
F 2i 0.585 0.363 0.672
F 2i 0.900 0.939 0.673
F 2i 0.541 0.113 0.209
F 2i 0.080 0.188 0.074
Ga has 6 F at 1.86–1.89 Å; Sb has 6 F at 1.84–2.00 Å.

The lowest states of the two searches for GaSb3F14, in the potential:
group  atoms  Å³/atom  meV/atom
P1        54    15.12       0.0
P1        18    15.19       0.3
P1        18    15.19       0.3
P-1       36    14.71       0.4
P1        36    15.25       0.9
P1        36    14.95       1.1
Cc        36    15.28       1.8
P1        54    15.05       2.0
P1        36    15.38       2.9
P1        36    15.16       3.1
P1        36    15.31       3.5
P1        18    15.59       5.7

The lowest of them:
P1; a 5.471, b 12.112, c 12.652, α 83.9, β 81.0, γ 81.7
Ga 0.799 0.974 0.830
Ga 0.801 0.304 0.495
Ga 0.815 0.620 0.138
Sb 0.162 0.061 0.333
Sb 0.288 0.131 0.666
Sb 0.717 0.810 0.362
Sb 0.161 0.396 0.964
Sb 0.321 0.438 0.298
Sb 0.676 0.156 0.061
Sb 0.130 0.778 0.630
Sb 0.315 0.775 0.964
Sb 0.652 0.521 0.703
F 0.903 0.913 0.695
F 0.197 0.006 0.478
F 0.406 0.782 0.437
F 0.506 0.048 0.787
F 0.275 0.251 0.751
F 0.693 0.035 0.970
F 0.529 0.929 0.287
F 0.616 0.202 0.581
F 0.874 0.690 0.440
F 0.957 0.100 0.776
F 0.060 0.257 0.576
F 0.009 0.841 0.276
F 0.412 0.153 0.336
F 0.764 0.912 0.456
F 0.925 0.193 0.395
F 0.140 0.346 0.113
F 0.372 0.113 0.129
F 0.538 0.352 0.418
F 0.320 0.557 0.380
F 0.655 0.418 0.595
F 0.499 0.246 0.958
F 0.648 0.504 0.210
F 0.850 0.060 0.156
F 0.990 0.407 0.413
F 0.086 0.566 0.210
F 0.972 0.192 0.979
F 0.428 0.475 0.978
F 0.654 0.278 0.140
F 0.939 0.538 0.017
F 0.114 0.712 0.774
F 0.342 0.479 0.765
F 0.532 0.679 0.078
F 0.303 0.887 0.057
F 0.668 0.713 0.258
F 0.474 0.629 0.613
F 0.642 0.850 0.886
F 0.812 0.406 0.786
F 0.980 0.739 0.072
F 0.091 0.910 0.881
F 0.951 0.561 0.628
F 0.395 0.853 0.653
F 0.642 0.628 0.799
Ga has 6 F at 1.85–1.99 Å; Sb has 3 to 6 F at 1.85–2.19 Å.

The lowest states of the two searches for GaSb2F7, in the potential:
group  atoms  Å³/atom  meV/atom
P1        20    15.53       0.0
P1        20    15.46       1.9
P1        20    14.67       2.5
P1        20    14.67       2.5
P1        20    14.80       3.1
P1        20    14.91       3.2
P1        20    14.60       4.0
P1        20    14.94       4.9
P1        20    14.94       4.9
P1        20    15.27       5.1
P1        20    15.27       5.1
P1        20    15.57       5.5

The lowest of them:
P1; a 4.501, b 4.629, c 14.973, α 84.9, β 89.7, γ 89.7
Ga 0.090 0.128 0.651
Ga 0.587 0.592 0.742
Sb 0.311 0.180 0.961
Sb 0.806 0.578 0.985
Sb 0.603 0.071 0.452
Sb 0.104 0.244 0.228
F 0.860 0.293 0.560
F 0.847 0.271 0.740
F 0.249 0.011 0.377
F 0.354 0.439 0.652
F 0.964 0.855 0.228
F 0.333 0.918 0.736
F 0.336 0.405 0.826
F 0.810 0.371 0.133
F 0.838 0.795 0.659
F 0.453 0.457 0.448
F 0.299 0.087 0.100
F 0.794 0.709 0.843
F 0.754 0.290 0.308
F 0.322 0.973 0.557
Ga has 6 F at 1.82–1.93 Å; Sb has 2 to 4 F at 1.90–2.33 Å.
